# A search for the first reaction for F1-1: BaSr2Br3Cl3

Its self-consistent runs, the preliminary ones and those for corrections included. Energies and band edges depend on the cutoff and k-points, and different programs and functionals share no zero
| Program | Functional | Cutoff (eV) | Cell | Å³/atom | k-points | Energy (eV) | Pressure (GPa) | Largest force (eV/Å) |
| --- | --- | --- | --- | --- | --- | --- | --- | --- |
| VASP | r2scan+rvv10 (spin) | 500 | Ba4Br4Cl4 | 31.582 | 8 | −218.46160 |  | 0.0282 |
| VASP | r2scan+rvv10 | 600 | Ba4Br4Cl4 | 30.867 | 6 | −218.49382 | −0.008 | 0.0022 |
| VASP | r2scan+rvv10 | 600 | Ba4Br4Cl4 | 30.867 | 18 | −218.49966 | 0.036 | 0.0037 |
| VASP | r2scan+rvv10 (spin) | 500 | Sr4Br4Cl4 | 27.627 | 8 | −185.86484 |  | 0.0258 |
| VASP | r2scan+rvv10 | 600 | Sr4Br4Cl4 | 27.081 | 6 | −185.88781 | 0.002 | 0.0050 |
| VASP | r2scan+rvv10 | 600 | Sr4Br4Cl4 | 27.081 | 18 | −185.89023 | 0.044 | 0.0051 |
| VASP | r2scan+rvv10 | 600 | N1H3 | 487.500 | 1 | −20.19735 | −0.005 | 0.0049 |
| VASP | r2scan+rvv10 | 600 | N1H3 | 487.500 | 1 | −20.19734 | −0.005 | 0.0048 |
| VASP | r2scan+rvv10 (spin) | 500 | H12N4 | 7.914 | 8 | −82.50638 |  | 0.1259 |
| VASP | r2scan+rvv10 | 600 | H12N4 | 7.282 | 6 | −82.60072 | −0.082 | 0.0177 |
| VASP | r2scan+rvv10 | 600 | H12N4 | 7.282 | 22 | −82.60153 | −0.387 | 0.0177 |
| VASP | r2scan+rvv10 (spin) | 500 | H12N4 | 9.545 | 6 | −82.32498 |  | 0.1513 |
| VASP | r2scan+rvv10 | 600 | H12N4 | 7.247 | 4 | −82.60042 | −0.062 | 0.0246 |
| VASP | r2scan+rvv10 | 600 | H12N4 | 7.211 | 6 | −82.60067 | −0.013 | 0.0100 |
| VASP | r2scan+rvv10 | 600 | H12N4 | 7.211 | 22 | −82.60118 | −0.214 | 0.0098 |
| VASP | r2scan+rvv10 (spin) | 500 | H12N4 | 7.139 | 16 | −82.50115 |  | 0.1268 |
| VASP | r2scan+rvv10 | 600 | H12N4 | 6.924 | 10 | −82.57303 | −0.030 | 0.0196 |
| VASP | r2scan+rvv10 | 600 | H12N4 | 6.924 | 48 | −82.57322 | −0.315 | 0.0190 |
| VASP | r2scan+rvv10 (spin) | 500 | Sr1H6Br2N2 | 17.205 | 12 | −94.48038 |  | 0.1090 |
| VASP | r2scan+rvv10 | 600 | Sr1H6Br2N2 | 16.833 | 11 | −94.54375 | −0.060 | 0.0316 |
| VASP | r2scan+rvv10 | 600 | Sr1H6Br2N2 | 16.833 | 36 | −94.54420 | −0.143 | 0.0315 |
| VASP | r2scan+rvv10 (spin) | 500 | Sr1H6N2Cl2 | 16.293 | 18 | −81.08658 |  | 0.1026 |
| VASP | r2scan+rvv10 | 600 | Sr1H6N2Cl2 | 15.243 | 13 | −81.15524 | −0.028 | 0.0093 |
| VASP | r2scan+rvv10 | 600 | Sr1H6N2Cl2 | 15.217 | 13 | −81.15540 | −0.005 | 0.0012 |
| VASP | r2scan+rvv10 | 600 | Sr1H6N2Cl2 | 15.217 | 68 | −81.15571 | −0.081 | 0.0011 |
| VASP | r2scan+rvv10 (spin) | 500 | Ba2Sr1Cl6 | 27.934 | 9 | −135.51785 |  | 0.0288 |
| VASP | r2scan+rvv10 | 600 | Ba2Sr1Cl6 | 27.324 | 6 | −135.54601 | −0.016 | 0.0031 |
| VASP | r2scan+rvv10 | 600 | Ba2Sr1Cl6 | 27.324 | 16 | −135.54749 | 0.063 | 0.0020 |
| VASP | r2scan+rvv10 (spin) | 500 | Ba1H6Br2N2 | 14.572 | 7 | −102.65917 |  | 0.1252 |
| VASP | r2scan+rvv10 | 600 | Ba1H6Br2N2 | 14.200 | 5 | −102.70425 | −0.043 | 0.0299 |
| VASP | r2scan+rvv10 | 600 | Ba1H6Br2N2 | 14.200 | 28 | −102.70665 | −0.141 | 0.0278 |
| VASP | r2scan+rvv10 (spin) | 500 | H4Br1N1 | 10.669 | 10 | −39.25018 |  | 0.1416 |
| VASP | r2scan+rvv10 | 600 | H4Br1N1 | 10.518 | 8 | −39.27242 | −0.010 | 0.0027 |
| VASP | r2scan+rvv10 | 600 | H4Br1N1 | 10.518 | 28 | −39.27240 | −0.105 | 0.0035 |
| VASP | r2scan+rvv10 (spin) | 500 | H4N1Cl1 | 9.209 | 10 | −32.53199 |  | 0.1238 |
| VASP | r2scan+rvv10 | 600 | H4N1Cl1 | 9.115 | 8 | −32.55501 | 0.042 | 0.0016 |
| VASP | r2scan+rvv10 | 600 | H4N1Cl1 | 9.115 | 28 | −32.55534 | −0.165 | 0.0026 |
| VASP | r2scan+rvv10 (spin) | 500 | Sr2H8N4 | 11.722 | 8 | −111.57019 |  | 0.1142 |
| VASP | r2scan+rvv10 | 600 | Sr2H8N4 | 11.521 | 5 | −111.62004 | 0.014 | 0.0044 |
| VASP | r2scan+rvv10 | 600 | Sr2H8N4 | 11.521 | 20 | −111.62370 | −0.128 | 0.0062 |
